# Tests for magnetic moments: KEr3Te3Br18Cl4

The nominal charges in KEr3Te3Br18Cl4 are K +1, Er +3, Te +4, Br -1 and Cl -1.

Our DFT code, spin-polarised r²SCAN+U with U in eV of Er 3.86 (matched to HSE06), polymorph F3 (state F3-1), seeded moments: free atoms (some lines and columns)
Crystal: 29 atoms, lattice volume = 993.142 Å³
Starting moments: Σ|m| = 9 μB on 3 of 29 sites
SCF iter   1: F=-112904.375999 eV  dr2=5.75e2  M=0.219 μB ∫|m|=1.326 μB
SCF iter   2: F=-111975.739066 eV  dr2=1.22e3  M=19.286 μB ∫|m|=20.132 μB
SCF iter  34: F=-113433.623441 eV  dr2=2.96e1  M=9.000 μB ∫|m|=9.210 μB
SCF iter  67: F=-113467.847552 eV  dr2=7.48e-7  M=9.000 μB ∫|m|=9.240 μB
SCF converged after 67 iterations
Magnetization: 9.0000 μB (143.0000 up, 134.0000 down)
Absolute magnetization: 9.2227 μB (∫|ρ↑−ρ↓|, with the PAW one-centre terms)
E sigma→0 (E₀):  -113467.847552 eV

Our DFT code, spin-polarised r²SCAN+U with U in eV of Er 3.86 (matched to HSE06), polymorph F3 (state F3-1), seeded moments: last state (some lines and columns)
Crystal: 29 atoms, lattice volume = 993.142 Å³
Starting moments: Σ|m| = 8.86 μB on 3 of 29 sites
SCF iter   1: dr2=5.75e2  M=0.217 μB ∫|m|=1.322 μB
SCF iter   2: dr2=1.27e3  M=18.880 μB ∫|m|=19.857 μB
SCF iter  12: F=-113467.664649 eV  dr2=4.03e-1  M=9.000 μB ∫|m|=9.249 μB
SCF iter  23: F=-113467.859355 eV  dr2=1.20e-6  M=9.000 μB ∫|m|=9.237 μB
SCF converged after 23 iterations
Magnetization: 9.0000 μB (143.0000 up, 134.0000 down)
Absolute magnetization: 9.2193 μB (∫|ρ↑−ρ↓|, with the PAW one-centre terms)
E sigma→0 (E₀):  -113467.859355 eV

Our DFT code, spin-polarised r²SCAN+U with U in eV of Er 3.91 (matched to HSE06), polymorph S542 (state S530), seeded moments: free atoms (some lines and columns)
Crystal: 58 atoms, lattice volume = 2039.304 Å³
Starting moments: Σ|m| = 18 μB on 6 of 58 sites
SCF iter   1: F=-225520.797699 eV  dr2=1.44e3  M=0.195 μB ∫|m|=2.660 μB
SCF iter   2: F=-214900.944291 eV  dr2=1.09e4  M=1.932 μB ∫|m|=6.752 μB
SCF iter  16: F=-223266.614604 eV  dr2=3.51e3  M=8.295 μB ∫|m|=9.269 μB
SCF iter  30: F=-226935.737524 eV  dr2=2.82e-8  M=12.000 μB ∫|m|=18.382 μB
SCF converged after 30 iterations
Magnetization: 12.0000 μB (283.0000 up, 271.0000 down)
Absolute magnetization: 18.3462 μB (∫|ρ↑−ρ↓|, with the PAW one-centre terms)
E sigma→0 (E₀):  -226935.737524 eV

Our DFT code, spin-polarised r²SCAN+U with U in eV of Er 3.91 (matched to HSE06), polymorph S542 (state S530), seeded moments: last state (some lines and columns)
Crystal: 58 atoms, lattice volume = 2039.304 Å³
Starting moments: Σ|m| = 17.7 μB on 6 of 58 sites
SCF iter   1: dr2=1.46e3  M=0.194 μB ∫|m|=2.588 μB
SCF iter   2: dr2=1.14e4  M=2.974 μB ∫|m|=4.134 μB
SCF iter  12: F=-226934.805651 eV  dr2=4.27e-1  M=18.000 μB ∫|m|=18.422 μB
SCF iter  22: F=-226935.053625 eV  dr2=2.53e-6  M=18.000 μB ∫|m|=18.419 μB
SCF converged after 22 iterations
Magnetization: 18.0000 μB (286.0000 up, 268.0000 down)
Absolute magnetization: 18.3828 μB (∫|ρ↑−ρ↓|, with the PAW one-centre terms)
E sigma→0 (E₀):  -226935.053625 eV

Our DFT code, spin-polarised r²SCAN+U with U in eV of Er 3.93 (matched to HSE06), polymorph S612, seeded moments: free atoms (some lines and columns)
Crystal: 29 atoms, lattice volume = 983.546 Å³
Starting moments: Σ|m| = 9 μB on 3 of 29 sites
SCF iter   1: F=-112872.355716 eV  dr2=6.09e2  M=0.216 μB ∫|m|=1.367 μB
SCF iter   2: F=-112217.612002 eV  dr2=1.01e3  M=20.759 μB ∫|m|=21.322 μB
SCF iter  25: F=-113464.864352 eV  dr2=1.74e0  M=9.000 μB ∫|m|=9.286 μB
SCF iter  49: F=-113467.474052 eV  dr2=7.94e-7  M=9.000 μB ∫|m|=9.235 μB
SCF converged after 49 iterations
Magnetization: 9.0000 μB (143.0000 up, 134.0000 down)
Absolute magnetization: 9.2171 μB (∫|ρ↑−ρ↓|, with the PAW one-centre terms)
E sigma→0 (E₀):  -113467.474052 eV

Our DFT code, spin-polarised r²SCAN+U with U in eV of Er 3.93 (matched to HSE06), polymorph S612, seeded moments: last state (some lines and columns)
Crystal: 29 atoms, lattice volume = 983.546 Å³
Starting moments: Σ|m| = 8.85 μB on 3 of 29 sites
SCF iter   1: dr2=6.09e2  M=0.214 μB ∫|m|=1.362 μB
SCF iter   2: dr2=1.01e3  M=20.705 μB ∫|m|=21.267 μB
SCF iter  14: F=-113467.135565 eV  dr2=8.50e-2  M=9.000 μB ∫|m|=9.220 μB
SCF iter  27: F=-113467.181820 eV  dr2=5.65e-6  M=9.000 μB ∫|m|=9.228 μB
SCF converged after 27 iterations
Magnetization: 9.0000 μB (143.0000 up, 134.0000 down)
Absolute magnetization: 9.2103 μB (∫|ρ↑−ρ↓|, with the PAW one-centre terms)
E sigma→0 (E₀):  -113467.181820 eV

Our DFT code, spin-polarised r²SCAN+U with U in eV of Er 3.94 (matched to HSE06), polymorph S619, seeded moments: free atoms (some lines and columns)
Crystal: 58 atoms, lattice volume = 1945.766 Å³
Starting moments: Σ|m| = 18 μB on 6 of 58 sites
SCF iter   1: F=-225745.846478 eV  dr2=1.22e3  M=0.368 μB ∫|m|=2.819 μB
SCF iter   2: F=-226239.399288 eV  dr2=6.62e2  M=12.268 μB ∫|m|=13.162 μB
SCF iter  41: F=-226738.081176 eV  dr2=1.74e2  M=18.000 μB ∫|m|=18.223 μB
SCF iter  80: F=-226934.875300 eV  dr2=2.80e-6  M=18.000 μB ∫|m|=18.485 μB
SCF converged after 80 iterations
Magnetization: 18.0000 μB (286.0000 up, 268.0000 down)
Absolute magnetization: 18.4500 μB (∫|ρ↑−ρ↓|, with the PAW one-centre terms)
E sigma→0 (E₀):  -226934.875300 eV

Our DFT code, spin-polarised r²SCAN+U with U in eV of Er 4.0 (a trial value), polymorph S620, seeded moments: free atoms (some lines and columns)
Crystal: 58 atoms, lattice volume = 2027.564 Å³
Starting moments: Σ|m| = 18 μB on 6 of 58 sites
SCF iter   1: F=-225478.981032 eV  dr2=1.49e3  M=2.140 μB ∫|m|=4.266 μB
SCF iter   2: F=-221136.605950 eV  dr2=5.04e3  M=29.306 μB ∫|m|=30.240 μB
SCF iter  36: F=-226471.625585 eV  dr2=4.07e2  M=13.615 μB ∫|m|=14.109 μB
SCF iter  71: F=-226935.494120 eV  dr2=1.02e-6  M=18.000 μB ∫|m|=18.424 μB
SCF converged after 71 iterations
Magnetization: 18.0000 μB (286.0000 up, 268.0000 down)
Absolute magnetization: 18.3889 μB (∫|ρ↑−ρ↓|, with the PAW one-centre terms)
E sigma→0 (E₀):  -226935.494120 eV

Our DFT code, spin-polarised r²SCAN+U with U in eV of Er 4.0 (a trial value), polymorph S620, seeded moments: last state (some lines and columns)
Crystal: 58 atoms, lattice volume = 2027.564 Å³
Starting moments: Σ|m| = 17.71 μB on 6 of 58 sites
SCF iter   1: dr2=1.49e3  M=2.122 μB ∫|m|=4.212 μB
SCF iter   2: dr2=4.91e3  M=21.629 μB ∫|m|=22.861 μB
SCF iter  12: F=-226934.618642 eV  dr2=1.59e0  M=18.000 μB ∫|m|=18.476 μB
SCF iter  23: F=-226935.494524 eV  dr2=2.25e-5  M=18.000 μB ∫|m|=18.424 μB
SCF converged after 23 iterations
Magnetization: 18.0000 μB (286.0000 up, 268.0000 down)
Absolute magnetization: 18.3886 μB (∫|ρ↑−ρ↓|, with the PAW one-centre terms)
E sigma→0 (E₀):  -226935.494524 eV

Our DFT code, spin-polarised r²SCAN+U with U in eV of Er 3.88 (matched to HSE06), polymorph S628, seeded moments: free atoms (some lines and columns)
Crystal: 29 atoms, lattice volume = 985.700 Å³
Starting moments: Σ|m| = 9 μB on 3 of 29 sites
SCF iter   1: F=-112883.123034 eV  dr2=5.97e2  M=0.082 μB ∫|m|=1.286 μB
SCF iter   2: F=-111869.120099 eV  dr2=1.31e3  M=18.575 μB ∫|m|=19.565 μB
SCF iter  37: F=-113290.221488 eV  dr2=1.55e2  M=7.638 μB ∫|m|=7.698 μB
SCF iter  73: F=-113467.540350 eV  dr2=5.33e-7  M=9.000 μB ∫|m|=9.238 μB
SCF converged after 73 iterations
Magnetization: 9.0000 μB (143.0000 up, 134.0000 down)
Absolute magnetization: 9.2204 μB (∫|ρ↑−ρ↓|, with the PAW one-centre terms)
E sigma→0 (E₀):  -113467.540350 eV

Our DFT code, spin-polarised r²SCAN+U with U in eV of Er 3.88 (matched to HSE06), polymorph S628, seeded moments: last state (some lines and columns)
Crystal: 29 atoms, lattice volume = 985.700 Å³
Starting moments: Σ|m| = 8.87 μB on 3 of 29 sites
SCF iter   1: dr2=5.96e2  M=0.082 μB ∫|m|=1.286 μB
SCF iter   2: dr2=1.36e3  M=18.288 μB ∫|m|=19.217 μB
SCF iter  12: F=-113467.053891 eV  dr2=2.70e-1  M=9.000 μB ∫|m|=9.235 μB
SCF iter  23: F=-113467.201184 eV  dr2=7.28e-7  M=9.000 μB ∫|m|=9.244 μB
SCF converged after 23 iterations
Magnetization: 9.0000 μB (143.0000 up, 134.0000 down)
Absolute magnetization: 9.2258 μB (∫|ρ↑−ρ↓|, with the PAW one-centre terms)
E sigma→0 (E₀):  -113467.201184 eV

Our DFT code, spin-polarised r²SCAN+U with U in eV of Er 3.89 (matched to HSE06), polymorph S639, seeded moments: free atoms (some lines and columns)
Crystal: 58 atoms, lattice volume = 1998.578 Å³
Starting moments: Σ|m| = 18 μB on 6 of 58 sites
SCF iter   1: F=-225637.149393 eV  dr2=1.34e3  M=0.520 μB ∫|m|=3.003 μB
SCF iter   2: F=-222998.555585 eV  dr2=3.29e3  M=32.825 μB ∫|m|=36.859 μB
SCF iter  37: F=-226913.440256 eV  dr2=1.49e1  M=18.000 μB ∫|m|=18.285 μB
SCF iter  72: F=-226934.544457 eV  dr2=1.16e-6  M=18.000 μB ∫|m|=18.451 μB
SCF converged after 72 iterations
Magnetization: 18.0000 μB (286.0000 up, 268.0000 down)
Absolute magnetization: 18.4157 μB (∫|ρ↑−ρ↓|, with the PAW one-centre terms)
E sigma→0 (E₀):  -226934.544457 eV

Our DFT code, spin-polarised r²SCAN+U with U in eV of Er 3.89 (matched to HSE06), polymorph S639, seeded moments: last state (some lines and columns)
Crystal: 58 atoms, lattice volume = 1998.578 Å³
Starting moments: Σ|m| = 17.7 μB on 6 of 58 sites
SCF iter   1: dr2=1.34e3  M=0.514 μB ∫|m|=2.974 μB
SCF iter   2: dr2=3.28e3  M=28.599 μB ∫|m|=29.940 μB
SCF iter  13: F=-226934.105056 eV  dr2=1.67e0  M=18.000 μB ∫|m|=18.459 μB
SCF iter  25: F=-226934.903402 eV  dr2=4.90e-6  M=18.000 μB ∫|m|=18.429 μB
SCF converged after 25 iterations
Magnetization: 18.0000 μB (286.0000 up, 268.0000 down)
Absolute magnetization: 18.3939 μB (∫|ρ↑−ρ↓|, with the PAW one-centre terms)
E sigma→0 (E₀):  -226934.903402 eV
